# Powder patterns and thermal motion: Al2ZnW3O13, polymorph F1

DFT here is VASP in r²SCAN+rVV10.

The nominal charges in Al2ZnW3O13 are Al +3, Zn +2, W +6 and O -2.

Conventional cell of polymorph F1 at 300 K, from DFT's static cell and the learned potential's expansion by zero-point and thermal motion together
Polymorph F1's values are those of ordering F1-1 (P1, 19 atoms) alone. It stands for 100% of the weight at 300 K, which is its own and that of any other orderings that weren't calculated and are assigned to it. It is periodic, so disorder among the sites isn't included.
| Space group | a (Å) | b | c | α (°) | β | γ |
| --- | --- | --- | --- | --- | --- | --- |
| P1 | 4.993 | 4.993 | 9.130 | 89.9 | 79.1 | 79.7 |

Its highest X-ray peaks from 2θ = 3.1° to 70°, simulated for a wavelength of 1.5406 Å and lines 0.12° wide, each given by the reflection that adds the most at its top, and how far the learned potential's own cell would shift that
| h k l | d (Å) | 2θ (°) | Peak's height (highest = 100) | Shift in 2θ (°) |
| --- | --- | --- | --- | --- |
| 1 0 1 | 4.632 | 19.15 | 100 | −0.05 |
| 1 1 0 | 3.802 | 23.38 | 73 | −0.01 |
| 1 1 −1 | 3.353 | 26.56 | 78 | −0.01 |
| 1 −1 0 | 3.166 | 28.16 | 80 | −0.05 |
| 0 0 3 | 2.987 | 29.89 | 52 | 0.00 |
| 1 1 4 | 2.045 | 44.25 | 57 | 0.00 |

Mean square displacements in F1 at 300 K, in the learned potential (Å²)
| O | Al | Zn | W |
| --- | --- | --- | --- |
| 0.0069 | 0.0049 | 0.0078 | 0.0039 |

Limits and warnings
Texture, absorption, anomalous scattering and diffuse scattering are left out.
Each ordering is periodic, so lines that come only from its order would be weaker, broader or absent in a disordered sample.
No separate long-range electric term is added to the phonons, so the splitting of longitudinal from transverse optical modes is missing at Γ and rough near it.
